# Phonons of S34 in DFT: NaCr3Cl8O

Calculated with VASP (r²SCAN+rVV10) and phonopy.

## The displacements

| Run | Atom | Displacement (Å) | Energy above the undisplaced cell (meV) | Restoring force over displacement (eV/Å²) | Electronic steps |
| --- | --- | --- | --- | --- | --- |
| 1 | O 1 | 0.0126 −0.0155 −0.0000 | 4.03 | 19.459 | 22 |
| 2 | O 1 | 0.0154 0.0128 0.0000 | 0.43 | 3.814 | 22 |
| 3 | O 1 | 0.0004 0.0031 0.0198 | 3.86 | 20.277 | 22 |
| 4 | O 3 | 0.0126 −0.0155 −0.0000 | 3.83 | 19.527 | 22 |
| 5 | O 3 | 0.0154 0.0128 0.0000 | 1.04 | 3.798 | 22 |
| 6 | O 3 | 0.0004 0.0031 0.0198 | 4.14 | 19.811 | 22 |
| 7 | Na 5 | 0.0126 −0.0155 −0.0000 | 0.77 | 5.757 | 22 |
| 8 | Na 5 | 0.0154 0.0128 0.0000 | 0.15 | 1.268 | 22 |
| 9 | Na 5 | 0.0004 0.0031 0.0198 | 0.01 | 0.400 | 22 |
| 10 | Na 7 | 0.0126 −0.0155 −0.0000 | 1.13 | 6.506 | 22 |
| 11 | Na 7 | 0.0154 0.0128 0.0000 | 0.05 | 0.291 | 22 |
| 12 | Na 7 | 0.0004 0.0031 0.0198 | 0.14 | 1.278 | 22 |
| 13 | Cl 9 | 0.0126 −0.0155 −0.0000 | 1.06 | 5.090 | 22 |
| 14 | Cl 9 | 0.0154 0.0128 0.0000 | 1.63 | 7.952 | 22 |
| 15 | Cl 9 | 0.0004 0.0031 0.0198 | 0.97 | 5.013 | 22 |
| 16 | Cl 11 | 0.0126 −0.0155 −0.0000 | 0.61 | 3.895 | 22 |
| 17 | Cl 11 | 0.0154 0.0128 0.0000 | 1.87 | 9.301 | 22 |
| 18 | Cl 11 | 0.0004 0.0031 0.0198 | 1.22 | 5.873 | 22 |
| 19 | Cl 13 | 0.0126 −0.0155 −0.0000 | 1.27 | 5.877 | 22 |
| 20 | Cl 13 | 0.0154 0.0128 0.0000 | 1.58 | 8.154 | 22 |
| 21 | Cl 13 | 0.0004 0.0031 0.0198 | 0.82 | 4.188 | 22 |
| 22 | Cl 15 | 0.0126 −0.0155 −0.0000 | 0.93 | 4.945 | 22 |
| 23 | Cl 15 | 0.0154 0.0128 0.0000 | 1.69 | 8.151 | 22 |
| 24 | Cl 15 | 0.0004 0.0031 0.0198 | 1.10 | 4.600 | 22 |
| 25 | Cl 17 | 0.0126 −0.0155 −0.0000 | 1.01 | 4.891 | 22 |
| 26 | Cl 17 | 0.0154 0.0128 0.0000 | 1.36 | 7.196 | 22 |
| 27 | Cl 17 | 0.0004 0.0031 0.0198 | 1.33 | 6.254 | 22 |
| 28 | Cl 19 | 0.0126 −0.0155 −0.0000 | 1.65 | 8.846 | 22 |
| 29 | Cl 19 | 0.0154 0.0128 0.0000 | 0.62 | 2.572 | 22 |
| 30 | Cl 19 | 0.0004 0.0031 0.0198 | 1.73 | 8.312 | 22 |
| 31 | Cl 21 | 0.0126 −0.0155 −0.0000 | 1.97 | 9.241 | 22 |
| 32 | Cl 21 | 0.0154 0.0128 0.0000 | 0.40 | 2.580 | 22 |
| 33 | Cl 21 | 0.0004 0.0031 0.0198 | 1.58 | 8.114 | 22 |
| 34 | Cl 23 | 0.0126 −0.0155 −0.0000 | 2.20 | 10.826 | 22 |
| 35 | Cl 23 | 0.0154 0.0128 0.0000 | 0.42 | 2.083 | 22 |
| 36 | Cl 23 | 0.0004 0.0031 0.0198 | 1.44 | 7.099 | 22 |
| 37 | Cl 25 | 0.0126 −0.0155 −0.0000 | 0.73 | 3.643 | 22 |
| 38 | Cl 25 | 0.0154 0.0128 0.0000 | 1.66 | 8.325 | 22 |
| 39 | Cl 25 | 0.0004 0.0031 0.0198 | 0.95 | 5.004 | 22 |
| 40 | Cl 27 | 0.0126 −0.0155 −0.0000 | 0.96 | 4.871 | 22 |
| 41 | Cl 27 | 0.0154 0.0128 0.0000 | 1.47 | 7.451 | 22 |
| 42 | Cl 27 | 0.0004 0.0031 0.0198 | 1.05 | 5.135 | 22 |
| 43 | Cl 29 | 0.0126 −0.0155 −0.0000 | 0.96 | 4.009 | 22 |
| 44 | Cl 29 | 0.0154 0.0128 0.0000 | 1.73 | 8.652 | 22 |
| 45 | Cl 29 | 0.0004 0.0031 0.0198 | 1.12 | 5.673 | 22 |
| 46 | Cl 31 | 0.0126 −0.0155 −0.0000 | 1.03 | 5.610 | 22 |
| 47 | Cl 31 | 0.0154 0.0128 0.0000 | 1.81 | 8.718 | 22 |
| 48 | Cl 31 | 0.0004 0.0031 0.0198 | 0.83 | 4.163 | 22 |
| 49 | Cl 33 | 0.0126 −0.0155 −0.0000 | 0.69 | 3.527 | 22 |
| 50 | Cl 33 | 0.0154 0.0128 0.0000 | 1.57 | 7.813 | 22 |
| 51 | Cl 33 | 0.0004 0.0031 0.0198 | 1.03 | 4.945 | 22 |
| 52 | Cl 35 | 0.0126 −0.0155 −0.0000 | 2.20 | 11.251 | 22 |
| 53 | Cl 35 | 0.0154 0.0128 0.0000 | 0.43 | 2.084 | 22 |
| 54 | Cl 35 | 0.0004 0.0031 0.0198 | 1.38 | 6.958 | 22 |
| 55 | Cl 37 | 0.0126 −0.0155 −0.0000 | 1.13 | 5.176 | 22 |
| 56 | Cl 37 | 0.0154 0.0128 0.0000 | 1.49 | 7.656 | 22 |
| 57 | Cl 37 | 0.0004 0.0031 0.0198 | 0.76 | 4.643 | 22 |
| 58 | Cl 39 | 0.0126 −0.0155 −0.0000 | 0.94 | 4.717 | 22 |
| 59 | Cl 39 | 0.0154 0.0128 0.0000 | 1.62 | 7.709 | 22 |
| 60 | Cl 39 | 0.0004 0.0031 0.0198 | 1.21 | 6.461 | 22 |
| 61 | Cr 41 | 0.0126 −0.0155 −0.0000 | 2.88 | 15.755 | 22 |
| 62 | Cr 41 | 0.0154 0.0128 0.0000 | 2.44 | 11.639 | 22 |
| 63 | Cr 41 | 0.0004 0.0031 0.0198 | 4.46 | 20.750 | 23 |
| 64 | Cr 43 | 0.0126 −0.0155 −0.0000 | 2.68 | 13.372 | 22 |
| 65 | Cr 43 | 0.0154 0.0128 0.0000 | 2.91 | 14.494 | 22 |
| 66 | Cr 43 | 0.0004 0.0031 0.0198 | 2.87 | 14.600 | 22 |
| 67 | Cr 45 | 0.0126 −0.0155 −0.0000 | 3.42 | 15.704 | 22 |
| 68 | Cr 45 | 0.0154 0.0128 0.0000 | 2.25 | 11.613 | 22 |
| 69 | Cr 45 | 0.0004 0.0031 0.0198 | 3.97 | 21.624 | 22 |
| 70 | Cr 47 | 0.0126 −0.0155 −0.0000 | 2.66 | 13.380 | 22 |
| 71 | Cr 47 | 0.0154 0.0128 0.0000 | 2.86 | 14.467 | 22 |
| 72 | Cr 47 | 0.0004 0.0031 0.0198 | 2.92 | 14.407 | 22 |
| 73 | Cr 49 | 0.0126 −0.0155 −0.0000 | 3.25 | 15.337 | 22 |
| 74 | Cr 49 | 0.0154 0.0128 0.0000 | 2.36 | 12.059 | 22 |
| 75 | Cr 49 | 0.0004 0.0031 0.0198 | 3.98 | 19.294 | 22 |
| 76 | Cr 51 | 0.0126 −0.0155 −0.0000 | 2.85 | 15.332 | 22 |
| 77 | Cr 51 | 0.0154 0.0128 0.0000 | 2.48 | 12.193 | 22 |
| 78 | Cr 51 | 0.0004 0.0031 0.0198 | 3.92 | 19.959 | 22 |
| 79 | O 1 | −0.0126 0.0155 0.0000 | 3.76 | 19.582 | 22 |
| 80 | O 1 | −0.0154 −0.0128 −0.0000 | 1.12 | 3.823 | 22 |
| 81 | O 1 | −0.0004 −0.0031 −0.0198 | 4.17 | 19.817 | 22 |
| 82 | O 3 | −0.0126 0.0155 0.0000 | 3.95 | 19.436 | 22 |
| 83 | O 3 | −0.0154 −0.0128 −0.0000 | 0.45 | 3.762 | 22 |
| 84 | O 3 | −0.0004 −0.0031 −0.0198 | 3.89 | 20.273 | 22 |
| 85 | Na 5 | −0.0126 0.0155 0.0000 | 1.05 | 4.966 | 22 |
| 86 | Na 5 | −0.0154 −0.0128 −0.0000 | 0.13 | 0.616 | 22 |
| 87 | Na 5 | −0.0004 −0.0031 −0.0198 | 0.19 | 1.156 | 22 |
| 88 | Na 7 | −0.0126 0.0155 0.0000 | 1.06 | 4.498 | 22 |
| 89 | Na 7 | −0.0154 −0.0128 −0.0000 | 0.19 | 1.626 | 22 |
| 90 | Na 7 | −0.0004 −0.0031 −0.0198 | 0.01 | 0.328 | 22 |
| 91 | Cl 9 | −0.0126 0.0155 0.0000 | 0.93 | 4.870 | 22 |
| 92 | Cl 9 | −0.0154 −0.0128 −0.0000 | 1.45 | 7.451 | 22 |
| 93 | Cl 9 | −0.0004 −0.0031 −0.0198 | 1.07 | 5.143 | 22 |
| 94 | Cl 11 | −0.0126 0.0155 0.0000 | 0.97 | 4.020 | 22 |
| 95 | Cl 11 | −0.0154 −0.0128 −0.0000 | 1.73 | 8.646 | 22 |
| 96 | Cl 11 | −0.0004 −0.0031 −0.0198 | 1.09 | 5.667 | 22 |
| 97 | Cl 13 | −0.0126 0.0155 0.0000 | 1.03 | 5.614 | 22 |
| 98 | Cl 13 | −0.0154 −0.0128 −0.0000 | 1.80 | 8.716 | 22 |
| 99 | Cl 13 | −0.0004 −0.0031 −0.0198 | 0.84 | 4.147 | 22 |
| 100 | Cl 15 | −0.0126 0.0155 0.0000 | 1.10 | 5.179 | 22 |
| 101 | Cl 15 | −0.0154 −0.0128 −0.0000 | 1.47 | 7.614 | 22 |
| 102 | Cl 15 | −0.0004 −0.0031 −0.0198 | 0.75 | 4.638 | 22 |
| 103 | Cl 17 | −0.0126 0.0155 0.0000 | 0.92 | 4.720 | 22 |
| 104 | Cl 17 | −0.0154 −0.0128 −0.0000 | 1.61 | 7.677 | 22 |
| 105 | Cl 17 | −0.0004 −0.0031 −0.0198 | 1.22 | 6.480 | 22 |
| 106 | Cl 19 | −0.0126 0.0155 0.0000 | 1.97 | 9.241 | 22 |
| 107 | Cl 19 | −0.0154 −0.0128 −0.0000 | 0.41 | 2.580 | 22 |
| 108 | Cl 19 | −0.0004 −0.0031 −0.0198 | 1.56 | 8.101 | 22 |
| 109 | Cl 21 | −0.0126 0.0155 0.0000 | 1.65 | 8.847 | 22 |
| 110 | Cl 21 | −0.0154 −0.0128 −0.0000 | 0.63 | 2.559 | 22 |
| 111 | Cl 21 | −0.0004 −0.0031 −0.0198 | 1.71 | 8.329 | 22 |
| 112 | Cl 23 | −0.0126 0.0155 0.0000 | 2.22 | 11.275 | 22 |
| 113 | Cl 23 | −0.0154 −0.0128 −0.0000 | 0.41 | 2.093 | 22 |
| 114 | Cl 23 | −0.0004 −0.0031 −0.0198 | 1.37 | 6.963 | 22 |
| 115 | Cl 25 | −0.0126 0.0155 0.0000 | 0.70 | 3.531 | 22 |
| 116 | Cl 25 | −0.0154 −0.0128 −0.0000 | 1.56 | 7.802 | 22 |
| 117 | Cl 25 | −0.0004 −0.0031 −0.0198 | 1.03 | 4.919 | 22 |
| 118 | Cl 27 | −0.0126 0.0155 0.0000 | 1.03 | 5.096 | 22 |
| 119 | Cl 27 | −0.0154 −0.0128 −0.0000 | 1.61 | 7.968 | 22 |
| 120 | Cl 27 | −0.0004 −0.0031 −0.0198 | 0.98 | 5.010 | 22 |
| 121 | Cl 29 | −0.0126 0.0155 0.0000 | 0.63 | 3.893 | 22 |
| 122 | Cl 29 | −0.0154 −0.0128 −0.0000 | 1.86 | 9.309 | 22 |
| 123 | Cl 29 | −0.0004 −0.0031 −0.0198 | 1.19 | 5.884 | 22 |
| 124 | Cl 31 | −0.0126 0.0155 0.0000 | 1.26 | 5.858 | 22 |
| 125 | Cl 31 | −0.0154 −0.0128 −0.0000 | 1.56 | 8.156 | 22 |
| 126 | Cl 31 | −0.0004 −0.0031 −0.0198 | 0.84 | 4.192 | 22 |
| 127 | Cl 33 | −0.0126 0.0155 0.0000 | 0.74 | 3.642 | 22 |
| 128 | Cl 33 | −0.0154 −0.0128 −0.0000 | 1.65 | 8.333 | 22 |
| 129 | Cl 33 | −0.0004 −0.0031 −0.0198 | 0.96 | 5.011 | 22 |
| 130 | Cl 35 | −0.0126 0.0155 0.0000 | 2.21 | 10.824 | 22 |
| 131 | Cl 35 | −0.0154 −0.0128 −0.0000 | 0.40 | 2.070 | 22 |
| 132 | Cl 35 | −0.0004 −0.0031 −0.0198 | 1.44 | 7.087 | 22 |
| 133 | Cl 37 | −0.0126 0.0155 0.0000 | 0.89 | 4.932 | 22 |
| 134 | Cl 37 | −0.0154 −0.0128 −0.0000 | 1.68 | 8.183 | 22 |
| 135 | Cl 37 | −0.0004 −0.0031 −0.0198 | 1.09 | 4.594 | 22 |
| 136 | Cl 39 | −0.0126 0.0155 0.0000 | 0.98 | 4.873 | 22 |
| 137 | Cl 39 | −0.0154 −0.0128 −0.0000 | 1.37 | 7.228 | 22 |
| 138 | Cl 39 | −0.0004 −0.0031 −0.0198 | 1.34 | 6.246 | 22 |
| 139 | Cr 41 | −0.0126 0.0155 0.0000 | 3.41 | 15.703 | 22 |
| 140 | Cr 41 | −0.0154 −0.0128 −0.0000 | 2.21 | 11.613 | 22 |
| 141 | Cr 41 | −0.0004 −0.0031 −0.0198 | 4.00 | 21.623 | 22 |
| 142 | Cr 43 | −0.0126 0.0155 0.0000 | 2.67 | 13.406 | 22 |
| 143 | Cr 43 | −0.0154 −0.0128 −0.0000 | 2.86 | 14.410 | 22 |
| 144 | Cr 43 | −0.0004 −0.0031 −0.0198 | 2.95 | 14.475 | 22 |
| 145 | Cr 45 | −0.0126 0.0155 0.0000 | 2.86 | 15.730 | 22 |
| 146 | Cr 45 | −0.0154 −0.0128 −0.0000 | 2.39 | 11.637 | 22 |
| 147 | Cr 45 | −0.0004 −0.0031 −0.0198 | 4.48 | 20.654 | 22 |
| 148 | Cr 47 | −0.0126 0.0155 0.0000 | 2.69 | 13.377 | 22 |
| 149 | Cr 47 | −0.0154 −0.0128 −0.0000 | 2.94 | 14.558 | 22 |
| 150 | Cr 47 | −0.0004 −0.0031 −0.0198 | 2.89 | 14.633 | 22 |
| 151 | Cr 49 | −0.0126 0.0155 0.0000 | 2.87 | 15.321 | 22 |
| 152 | Cr 49 | −0.0154 −0.0128 −0.0000 | 2.47 | 12.123 | 22 |
| 153 | Cr 49 | −0.0004 −0.0031 −0.0198 | 3.85 | 19.933 | 22 |
| 154 | Cr 51 | −0.0126 0.0155 0.0000 | 3.27 | 15.279 | 22 |
| 155 | Cr 51 | −0.0154 −0.0128 −0.0000 | 2.38 | 12.115 | 22 |
| 156 | Cr 51 | −0.0004 −0.0031 −0.0198 | 3.92 | 19.250 | 22 |

## The run that the report quotes

```
DAV:  16    -0.506242322958E+03    0.14216E-03   -0.12525E-03  8584   0.313E-01    0.146E-01
DAV:  17    -0.506242517510E+03   -0.19455E-03   -0.71360E-04  8584   0.143E-01    0.783E-02
DAV:  18    -0.506242518032E+03   -0.52201E-06   -0.19106E-04  8608   0.142E-01    0.407E-02
DAV:  19    -0.506242537186E+03   -0.19154E-04   -0.51687E-05  7712   0.362E-02    0.314E-02
DAV:  20    -0.506242546903E+03   -0.97170E-05   -0.67548E-06  4640   0.233E-02    0.145E-02
DAV:  21    -0.506242554438E+03   -0.75354E-05   -0.17412E-05  6736   0.198E-02    0.510E-03
DAV:  22    -0.506242554071E+03    0.36712E-06   -0.12430E-06  3936   0.162E-02
   1 F= -.50624255E+03 E0= -.50624255E+03  d E =-.308244E-26  mag=    36.0000
```

```
  FREE ENERGIE OF THE ION-ELECTRON SYSTEM (eV)
  ---------------------------------------------------
  free  energy   TOTEN  =      -506.24255407 eV

  energy  without entropy=     -506.24255407  energy(sigma->0) =     -506.24255407
 POSITION                                       TOTAL-FORCE (eV/Angst)
 -----------------------------------------------------------------------------------
      4.18612      0.83495      0.08035         0.002738      0.024177     -0.002474
     10.25020      0.84244      0.08154         0.002128      0.022563     -0.003320
      2.73490      1.91395     10.13393        -0.004214     -0.018492      0.003940
      8.79898      1.92144     10.13512        -0.089410      0.089560      0.185897
      6.23810     -2.36977     10.11908         0.004030     -0.000919     -0.004684
      7.42684      3.62568     10.12496         0.000410      0.002525     -0.004196
      6.72455      5.10972      0.12782         0.005748     -0.010435      0.006161
      5.53581     -0.88573      0.12195         0.004388     -0.011245      0.005606
      2.12130      2.44055     13.15533        -0.004975      0.001988      0.002243
      8.18538      2.44804     13.15652        -0.003235     -0.004754     -0.004254
     10.58206     -0.04259      6.77867         0.005480      0.017367      0.039910
      4.51798     -0.05008      6.77748         0.000806     -0.008576     -0.000099
      2.29099      2.59242      7.10878         0.002708      0.008665      0.002253
      8.35507      2.59991      7.10997         0.010276     -0.016393      0.039098
      7.53784     -0.21147      8.32440         0.007232     -0.000502      0.011775
      1.47376     -0.21896      8.32321         0.001682     -0.005782     -0.004651
      5.34935      2.52024      8.48710        -0.000053      0.006323     -0.000314
      4.16061     -3.47522      8.48123         0.006871      0.017547      0.018349
      7.37192      0.05041      5.03536        -0.000970     -0.007134     -0.004956
      1.30784      0.04291      5.03417         0.000821     -0.006201     -0.005375
      5.61345      2.70481      5.17965         0.000305      0.008869     -0.002255
      4.42471     -3.29064      5.17377         0.001066      0.010196     -0.001220
      5.68946      5.70649     10.11423         0.016809     -0.020163      0.044751
      4.50071     -0.28896     10.10835        -0.002509      0.002211      0.003379
      7.69722     -0.58296     11.74392         0.001193      0.006647      0.000774
      8.88597      5.41249     11.74979        -0.003811     -0.000876      0.001946
      5.06907      2.64199     12.01165         0.004526      0.002193     -0.002228
     11.13315      2.64948     12.01284         0.000540     -0.003674     -0.005209
      7.27852     -3.18901      3.43225        -0.002991      0.007463     -0.002000
      8.46726      2.80644      3.43813        -0.003345      0.006970     -0.002069
     10.69415      0.16341      3.10514        -0.001791     -0.005551     -0.001005
      4.63007      0.15592      3.10395        -0.001990     -0.006183     -0.000923
      5.55831      5.67189     13.42322         0.000271      0.002072     -0.006693
      4.36956     -0.32356     13.41735         0.000113     -0.002842     -0.002389
      7.29894     -2.94705      0.10027         0.001177     -0.001647     -0.002716
      8.48768      3.04840      0.10615         0.001307     -0.002277     -0.003270
      5.44736      2.96768      1.89189        -0.002092      0.007826      0.004213
      4.25862     -3.02777      1.88602        -0.001980      0.007532      0.004556
      7.63536      0.23731      1.72653        -0.001302     -0.004250      0.001006
      1.57129      0.22981      1.72534        -0.001232     -0.003800      0.001519
      3.51779      1.61613      1.61646         0.004189     -0.014655     -0.007356
      9.58187      1.62362      1.61765         0.004749     -0.014410     -0.006029
      5.35467     -4.49113      3.39438        -0.001810     -0.000836      0.009717
      6.54341      1.50433      3.40025        -0.001338     -0.000093      0.010769
      9.46685      1.14416      8.61772         0.032944     -0.068738     -0.408980
      3.40242      1.13358      8.59677        -0.007323      0.014043      0.007844
      0.37854      1.24374      6.81476        -0.022450     -0.017588     -0.006719
      6.44262      1.25123      6.81595         0.021397      0.007145      0.001839
      9.40100      1.05496     11.64661         0.004587     -0.007405      0.074992
      3.33693      1.04747     11.64542        -0.004495      0.010117     -0.017014
      3.85312      4.03517     13.52107         0.004875     -0.014306      0.014418
      9.91720      4.04266     13.52226         0.007949     -0.004269      0.015442
 -----------------------------------------------------------------------------------
    total drift:                                0.007824     -0.023394      0.005775
```

## Frequencies at the wave vectors that the supercell holds, in THz

(0.500, 0.500, 0.000): 0.50i 1.73 1.97 2.03 2.30 2.35 2.46 2.58 2.63 2.70 2.85 2.99 3.14 3.20 3.25 3.56 3.57 3.67 3.79 3.99 4.16 4.18 4.27 4.29 4.44 4.45 4.57 4.64 4.75 4.77 5.03 5.06 5.46 5.61 5.82 6.24 6.42 6.58 6.73 6.91 6.99 7.01 7.13 7.16 7.35 7.37 7.47 7.67 7.80 7.88 7.98 8.02 8.23 8.25 8.34 8.48 8.56 8.69 8.81 8.91 8.96 9.15 9.22 9.58 9.59 9.75 9.82 10.27 10.28 10.33 10.57 10.62 11.01 11.03 18.69 18.76 18.87 19.04

Further known sources of error: the phonons' missing dipole–dipole term.
